# Thermal expansion and heat capacity: NaCr3Cl8O, polymorph S34

The nominal charges in NaCr3Cl8O are Na +1, Cr +3, Cl -1 and O -2.

The phonons here are calculated in the learned interatomic potential that was used for the structure search.

## Polymorph S34

The structure (P1, 26 atoms) was taken from DFT and relaxed again in the learned potential, since phonons need a structure at rest in the forces that are used. Its volume went from 20.901 to 20.845 Å³ per atom, a change of −0.3%, and the furthest that an atom moved within the cell was 0.044 Å. The conventional cell is then a = 6.051, b = 6.106 and c = 15.130 Å, with α = 81.2°, β = 89.0° and γ = 78.9°.

The force constants come from moving each of the 26 atoms of the primitive cell by ±0.02 Å along three axes, in a supercell of 234 atoms whose shortest repeat is 18.2 Å. On a mesh of 12×12×4 wave vectors, which avoids Γ, the frequencies reach 20.08 THz and average 6.88 THz. The lowest is 0.19 THz, so none is imaginary.

The harmonic modes give the following.

| T (K) | Heat capacity at a fixed cell (J/(K mol of atoms)) | Vibrational entropy (J/(K mol of atoms)) |
| --- | --- | --- |
| 50 | 5.35 | 3.17 |
| 100 | 12.38 | 9.14 |
| 150 | 16.93 | 15.11 |
| 200 | 19.55 | 20.37 |
| 250 | 21.12 | 24.91 |
| 300 | 22.12 | 28.86 |
| 350 | 22.78 | 32.32 |
| 400 | 23.24 | 35.39 |
| 450 | 23.57 | 38.15 |
| 500 | 23.81 | 40.65 |
| 600 | 24.14 | 45.02 |
| 700 | 24.35 | 48.76 |
| 800 | 24.48 | 52.02 |
| 900 | 24.58 | 54.91 |
| 1000 | 24.65 | 57.50 |

As a test, six supercells were drawn from the harmonic phonons' own distribution of displacements, with zero-point motion. This is the rms force that the harmonic constants miss in them, as a share of the whole, at the first of 100, 300 and 600 K where it passes 40%. A large share need not shift an element's mean frequency much.

| T (K) | All atoms of S34 | O | Na | Cl | Cr |
| --- | --- | --- | --- | --- | --- |
| 100 | 20% | 18% | 65% | 21% | 17% |
| 300 | 55% | 23% | 96% | 57% | 23% |

Polymorph S34's thermal expansion couldn't be calculated. To first order, warming to 300 K would strain it by 0.4% in the mean and 3.1% along one direction, and that theory is used only up to 1.7% and 3%. The potential has no spins, so magnetic order, its heat capacity and its coupling to the lattice are left out. In S34 55% of the rms force at 300 K isn't harmonic, so its values at that temperature and above are rough. For Na in S34 65% of the rms force isn't harmonic at 100 K, so that element's motion is rough from there. No separate long-range electric term is added to the phonons, so the splitting of longitudinal from transverse optical modes is missing at Γ and rough near it. Values above room temperature assume that the phase survives.
